# A pull to the peak of the stress for S26: BeCr2Pt2F12

Its self-consistent runs, the preliminary ones and those for corrections included. Energies and band edges depend on the cutoff and k-points, and different programs and functionals share no zero. A gap that is reported also takes in k-points off these meshes
| Program | Functional | Cutoff (eV) | Cell | Å³/atom | k-points | Energy (eV) | Band edges on its mesh (eV) | Pressure (GPa) | Largest force (eV/Å) |
| --- | --- | --- | --- | --- | --- | --- | --- | --- | --- |
| Our DFT code | r2scan+rvv10 (spin) | 500 | Be2Pt4Cr4F24 | 13.040 | 13 | −83287.92506 | 5.6135 7.0204 | −0.294 | 0.0629 |
| Our DFT code | r2scan+rvv10 (spin) | 500 | Be2Pt4Cr4F24 | 13.030 | 13 | −83287.92787 | 5.6252 7.0403 | 0.006 | 0.0067 |
| Our DFT code | r2scan+rvv10 (spin) | 500 | Be2Pt4Cr4F24 | 13.030 | 50 | −83287.92771 | 5.6252 7.0403 | 0.006 | 0.0067 |
| Our DFT code | r2scan+rvv10 (spin) | 500 | Be2Pt4Cr4F24 | 13.087 | 20 | −83287.91197 | 5.5879 6.9801 | −0.217 | 0.0019 |
| Our DFT code | r2scan+rvv10 (spin) | 500 | Be2Pt4Cr4F24 | 13.268 | 20 | −83287.90285 | 5.3991 6.7626 | −0.830 | 0.0021 |
| Our DFT code | r2scan+rvv10 (spin) | 500 | Be2Pt4Cr4F24 | 13.128 | 20 | −83287.89537 | 5.5095 6.9680 | −0.305 | 0.0011 |
| Our DFT code | r2scan+rvv10 (spin) | 500 | Be2Pt4Cr4F24 | 13.086 | 20 | −83287.91249 | 5.5936 6.9815 | −0.128 | 0.0020 |
| Our DFT code | r2scan+rvv10 (spin) | 500 | Be2Pt4Cr4F24 | 13.129 | 20 | −83287.91501 | 5.5470 6.9287 | −0.319 | 0.0012 |
| Our DFT code | r2scan+rvv10 (spin) | 500 | Be2Pt4Cr4F24 | 13.421 | 20 | −83287.71271 | 5.3183 6.5962 | −1.265 | 0.0008 |
| Our DFT code | r2scan+rvv10 (spin) | 500 | Be2Pt4Cr4F24 | 13.441 | 20 | −83287.71324 | 5.2925 6.5792 | −1.333 | 0.0004 |
| Our DFT code | r2scan+rvv10 (spin) | 500 | Be2Pt4Cr4F24 | 13.845 | 20 | −83287.04339 | 4.9677 6.1165 | −2.611 | 0.0056 |
| Our DFT code | r2scan+rvv10 (spin) | 500 | Be2Pt4Cr4F24 | 13.904 | 20 | −83287.04452 | 4.9040 6.0613 | −2.773 | 0.0104 |
| Our DFT code | r2scan+rvv10 (spin) | 500 | Be2Pt4Cr4F24 | 14.361 | 20 | −83285.91032 | 4.5293 5.5438 | −4.104 | 0.0086 |
| Our DFT code | r2scan+rvv10 (spin) | 500 | Be2Pt4Cr4F24 | 14.400 | 20 | −83285.91016 | 4.4884 5.5118 | −4.195 | 0.0062 |
| Our DFT code | r2scan+rvv10 (spin) | 500 | Be2Pt4Cr4F24 | 14.893 | 20 | −83284.33298 | 4.0903 4.9541 | −5.484 | 0.0111 |
| Our DFT code | r2scan+rvv10 (spin) | 500 | Be2Pt4Cr4F24 | 14.893 | 52 | −83284.33292 | 4.0903 4.9473 | −5.484 | 0.0110 |
| Our DFT code | r2scan+rvv10 (spin) | 500 | Be2Pt4Cr4F24 | 15.382 | 52 | −83282.36779 | 3.7112 4.3970 | −6.606 | 0.0107 |
| Our DFT code | r2scan+rvv10 (spin) | 500 | Be2Pt4Cr4F24 | 15.390 | 52 | −83282.36500 | 3.6975 4.3934 | −6.609 | 0.0103 |
| Our DFT code | r2scan+rvv10 (spin) | 500 | Be2Pt4Cr4F24 | 15.886 | 52 | −83284.68178 | 3.4229 4.1223 | −0.613 | 0.3542 |
| Our DFT code | r2scan+rvv10 (spin) | 500 | Be2Pt4Cr4F24 | 15.886 | 52 | −83285.02421 | 3.4074 4.1423 | −0.321 | 0.0095 |
| Our DFT code | r2scan+rvv10 (spin) | 500 | Be2Pt4Cr4F24 | 15.782 | 52 | −83285.03290 | 3.4778 4.2091 | −0.137 | 0.0076 |
| Our DFT code | r2scan+rvv10 (spin) | 500 | Be2Pt4Cr4F24 | 15.734 | 52 | −83285.03409 | 3.5100 4.2398 | −0.057 | 0.0117 |
| Our DFT code | r2scan+rvv10 (spin) | 500 | Be2Pt4Cr4F24 | 15.729 | 52 | −83285.03421 | 3.5111 4.2453 | −0.029 | 0.0087 |
| Our DFT code | r2scan+rvv10 (spin) | 500 | Be2Pt4Cr4F24 | 15.734 | 52 | −83285.03428 | 3.5073 4.2399 | −0.061 | 0.0084 |
| Our DFT code | r2scan+rvv10 (spin) | 500 | Be2Pt4Cr4F24 | 15.732 | 52 | −83285.03427 | 3.5097 4.2424 | −0.044 | 0.0089 |
| Our DFT code | r2scan+rvv10 (spin) | 500 | Be2Pt4Cr4F24 | 15.732 | 52 | −83285.03427 | 3.5093 4.2424 | −0.045 | 0.0102 |
| Our DFT code | r2scan+rvv10 (spin) | 500 | Be2Pt4Cr4F24 | 15.732 | 52 | −83285.03427 | 3.5089 4.2418 | −0.048 | 0.0092 |
| Our DFT code | r2scan+rvv10 (spin) | 500 | Be2Pt4Cr4F24 | 15.142 | 52 | −83283.39329 | 3.8915 4.6676 | −6.076 | 0.0057 |
| Our DFT code | r2scan+rvv10 (spin) | 500 | Be2Pt4Cr4F24 | 15.638 | 52 | −83284.32410 | 3.4445 4.2720 | −0.540 | 0.1975 |
| Our DFT code | r2scan+rvv10 (spin) | 500 | Be2Pt4Cr4F24 | 15.638 | 52 | −83284.36600 | 3.3973 4.2240 | −0.513 | 0.0072 |
| Our DFT code | r2scan+rvv10 (spin) | 500 | Be2Pt4Cr4F24 | 15.498 | 52 | −83284.42721 | 3.4784 4.3284 | −0.084 | 0.0048 |
| Our DFT code | r2scan+rvv10 (spin) | 500 | Be2Pt4Cr4F24 | 15.497 | 52 | −83284.43825 | 3.4562 4.3315 | −0.028 | 0.0117 |
| Our DFT code | r2scan+rvv10 (spin) | 500 | Be2Pt4Cr4F24 | 15.502 | 52 | −83284.43923 | 3.4484 4.3277 | −0.053 | 0.0053 |
| Our DFT code | r2scan+rvv10 (spin) | 500 | Be2Pt4Cr4F24 | 15.500 | 52 | −83284.44083 | 3.4254 4.3306 | −0.284 | 0.0038 |
| Our DFT code | r2scan+rvv10 (spin) | 500 | Be2Pt4Cr4F24 | 15.470 | 52 | −83284.44493 | 3.4599 4.3527 | −0.199 | 0.0069 |
| Our DFT code | r2scan+rvv10 (spin) | 500 | Be2Pt4Cr4F24 | 15.348 | 52 | −83284.45439 | 3.5592 4.4467 | −0.101 | 0.0070 |
| Our DFT code | r2scan+rvv10 (spin) | 500 | Be2Pt4Cr4F24 | 15.107 | 52 | −83284.47483 | 3.7549 4.6337 | −0.073 | 0.0105 |
| Our DFT code | r2scan+rvv10 (spin) | 500 | Be2Pt4Cr4F24 | 14.861 | 52 | −83284.49378 | 3.9636 4.8368 | −0.063 | 0.0068 |
| Our DFT code | r2scan+rvv10 (spin) | 500 | Be2Pt4Cr4F24 | 14.633 | 52 | −83284.50964 | 4.1517 5.0284 | −0.112 | 0.0122 |
| Our DFT code | r2scan+rvv10 (spin) | 500 | Be2Pt4Cr4F24 | 14.554 | 52 | −83284.51471 | 4.2001 5.0845 | −0.187 | 0.0095 |
| Our DFT code | r2scan+rvv10 (spin) | 500 | Be2Pt4Cr4F24 | 14.663 | 52 | −83284.51452 | 4.1094 4.9993 | −0.260 | 0.0042 |
| Our DFT code | r2scan+rvv10 (spin) | 500 | Be2Pt4Cr4F24 | 14.656 | 52 | −83284.51468 | 4.1145 5.0041 | −0.263 | 0.0064 |
| Our DFT code | r2scan+rvv10 (spin) | 500 | Be2Pt4Cr4F24 | 15.266 | 52 | −83282.88951 | 3.7951 4.5301 | −6.359 | 0.0095 |
| Our DFT code | r2scan+rvv10 (spin) | 500 | Be2Pt4Cr4F24 | 15.514 | 52 | −83283.04553 | 3.4831 4.4890 | −3.389 | 0.0077 |
| Our DFT code | r2scan+rvv10 (spin) | 500 | Be2Pt4Cr4F24 | 15.592 | 20 | −83283.10296 | 3.3761 4.4711 | −3.225 | 0.0100 |
| Our DFT code | r2scan+rvv10 (spin) | 500 | Be2Pt4Cr4F24 | 15.736 | 20 | −83283.33341 | 3.2058 4.3461 | −3.738 | 0.0080 |
| Our DFT code | r2scan+rvv10 (spin) | 500 | Be2Pt4Cr4F24 | 15.696 | 20 | −83283.37427 | 3.2234 4.3957 | −3.793 | 0.0062 |
| Our DFT code | r2scan+rvv10 (spin) | 500 | Be2Pt4Cr4F24 | 15.311 | 20 | −83283.51582 | 3.5280 4.7009 | −3.731 | 0.0052 |
| Our DFT code | r2scan+rvv10 (spin) | 500 | Be2Pt4Cr4F24 | 15.045 | 20 | −83283.55050 | 3.7581 4.9022 | −3.534 | 0.0037 |
